# Optical properties: Ce2CuSi3S9F, polymorph S76

The nominal charges in Ce2CuSi3S9F are Ce +3, Cu +1, Si +4, S -2 and F -1.

Optical properties of Ce2CuSi3S9F in polymorph S76
Structure: S76 (P1), 16 atoms
Spins: parallel, the lowest order found in this cell; U − J: Ce 6.3 eV, as calculated in VASP for this composition, from linear response
Method: independent electrons in r²SCAN+rVV10+U, shifted by 1.00 eV to HSE06's gap
Left out: excitons, local fields (not in the ±; a field response has them), transitions that need a phonon, spin–orbit coupling in the spectrum, bands over 22 eV up, transitions within an open shell
No result: spin–orbit coupling


VASP, static dielectric tensor before the shift
     E(ev)        X           Y           Z          XY          YZ          ZX
    0.000000    5.642119    6.306299    6.122775   -0.061412    0.097663   -0.236246

VASP, HSE06's levels at the band edges (eV)
 spin component 2
 k-point     5 :       0.0000    0.0000    0.5000
  band No.  band energies     occupation
     52       3.5860      1.00000
     53       3.7139      1.00000
     54       7.0583      0.00000
     55       7.4019      0.00000
 spin component 1
 k-point     6 :       0.3333    0.0000    0.5000
  band No.  band energies     occupation
     54       3.6460      1.00000
     55       3.6825      1.00000
     56       6.8400      0.00000
     57       7.0414      0.00000

Direct transitions in r²SCAN+rVV10+U, with oscillator strengths f along x, y, z
lowest: 2.147 eV at (0.2, 0, 0.333) in spin 1, (Cu d 77% and S p 16%) → (Ce d 61%, Si s 11% and S p 10%), f = 0.0035, 0.0083, 0.1666

First and highest prominent peaks of the mean ε₂ below 13 eV
6.22 eV: 7.55, S p → Ce d 24% and S p → Ce f 17%

Gap within each spin, in r²SCAN+U and in HSE06, both at 500 eV on a 3×2×2 mesh plus the band edges' points, with no rVV10 (eV)
spin 1: 2.20, 3.13
spin 2: 2.29, 3.22

Highest prominent peak of the loss function below 23 eV
19.1 eV: 2.33

Colour of daylight after 10 µm (CIELAB)
after the shift: L* 100, a* 0, b* 0
with no shift: L* 70, a* 62, b* 119

Values (± is the change between k-meshes, and at least the last digit)
Gap in r²SCAN+rVV10+U (eV): 2.13
Gap in HSE06 (eV): 3.13 ± 0.01
Least direct gap after the shift (eV): 3.15 ± 0.01
Mean electronic permittivity after the shift: 5.31 ± 0.01
Most that the missing bands could add to it, by the sum rule: 0.17
Mean permittivity with no shift: 6.02
Mean index at 589 nm: 2.409 ± 0.002
Birefringence at 589 nm without local fields: 0.176 ± 0.005
Abbe number: 16 ± 1
Energy at which absorption first reaches 1 per µm (eV): 3.28 ± 0.02
Absorption 0.5 eV above the least direct gap (1/µm): 8.9 ± 0.3
Ideal solar efficiency of a 500 nm film (%): 2.3 ± 0.1
Solar limit of a perfect absorber with the same gap (%): 3.3 ± 0.1

Wall time and hardware
r²SCAN+rVV10+U, self-consistent (for the spectrum; the 2 passes that it took to settle the electrons), in VASP at 600 eV, 16 atoms of S76 (P1), 26 k-points, 80 bands: 893 s on 60 CPU cores (AMD EPYC)
r²SCAN+rVV10+U, dielectric function at the held density (for the spectrum), in VASP at 600 eV, 16 atoms of S76 (P1), 20 k-points, 180 bands: 86 s on 60 CPU cores (AMD EPYC)
r²SCAN+rVV10+U, dielectric function at the held density (for the spectrum), in VASP at 600 eV, 16 atoms of S76 (P1), 38 k-points, 180 bands: 372 s on 60 CPU cores (AMD EPYC)
r²SCAN+rVV10+U, dipoles at single k-points at the held density (for the spectrum), in VASP at 600 eV, 16 atoms of S76 (P1), 4 k-points, 120 bands: 64 s on 60 CPU cores (AMD EPYC)
r²SCAN+U, self-consistent (for HSE06's gap; the 2 passes that it took to settle the electrons), in VASP at 500 eV, 16 atoms of S76 (P1), 8 k-points, 76 bands: 493 s on 16 CPU cores (AMD EPYC)
r²SCAN+U, continued with the band edges' points (for HSE06's gap), in VASP at 500 eV, 16 atoms of S76 (P1), 9 k-points, 76 bands: 45 s on 16 CPU cores (AMD EPYC)
HSE06, self-consistent from converged r²SCAN+U orbitals (for HSE06's gap), in VASP at 500 eV, 16 atoms of S76 (P1), 9 k-points, 80 bands: 801 s on 16 CPU cores (AMD EPYC)
r²SCAN+U, self-consistent (for the error bar of HSE06's gap; the 4 passes that it took to settle the electrons), in VASP at 500 eV, 16 atoms of S76 (P1), 4 k-points, 76 bands: 1110 s on 16 CPU cores (AMD EPYC)
r²SCAN+U, continued with the band edges' points (for the error bar of HSE06's gap), in VASP at 500 eV, 16 atoms of S76 (P1), 6 k-points, 76 bands: 59 s on 16 CPU cores (AMD EPYC)
HSE06, self-consistent from converged r²SCAN+U orbitals (for the error bar of HSE06's gap), in VASP at 500 eV, 16 atoms of S76 (P1), 6 k-points, 80 bands: 203 s on 16 CPU cores (AMD EPYC)

Further known sources of error: the limited number of empty bands; the mesh of k-points or wave vectors.
